# A search for the voltage window for F1-1: Ta5Sb4As5Se8N18

Its self-consistent runs, the preliminary ones and those for corrections included. Energies and band edges depend on the cutoff and k-points, and different programs and functionals share no zero
| Program | Functional | Cutoff (eV) | Cell | Å³/atom | k-points | Energy (eV) | Pressure (GPa) | Largest force (eV/Å) |
| --- | --- | --- | --- | --- | --- | --- | --- | --- |
| VASP | r2scan+rvv10 (spin) | 500 | N4 | 22.291 | 15 | −36.05273 |  | 0.8849 |
| VASP | r2scan+rvv10 | 600 | N4 | 20.298 | 9 | −36.10098 | 0.019 | 0.0264 |
| VASP | r2scan+rvv10 | 600 | N4 | 20.013 | 9 | −36.10137 | 0.050 | 0.0315 |
| VASP | r2scan+rvv10 | 600 | N4 | 20.013 | 39 | −36.10162 | −0.013 | 0.0309 |
| VASP | r2scan+rvv10 (spin) | 500 | As8Se12 | 28.548 | 6 | −286.93669 |  | 0.0771 |
| VASP | r2scan+rvv10 | 600 | As8Se12 | 26.401 | 4 | −287.04449 | 0.012 | 0.0068 |
| VASP | r2scan+rvv10 | 600 | As8Se12 | 26.401 | 17 | −287.13585 | −0.040 | 0.0973 |
| VASP | r2scan+rvv10 (spin) | 500 | Ta6N10 | 12.748 | 11 | −415.10349 |  | 0.1757 |
| VASP | r2scan+rvv10 | 600 | Ta6N10 | 12.735 | 8 | −415.10225 | 0.034 | 0.0127 |
| VASP | r2scan+rvv10 | 600 | Ta6N10 | 12.735 | 28 | −415.14950 | −0.035 | 0.0281 |
| VASP | r2scan+rvv10 (spin) | 500 | Sb8Se12 | 29.116 | 8 | −378.35969 |  | 0.1003 |
| VASP | r2scan+rvv10 | 600 | Sb8Se12 | 28.109 | 4 | −378.30953 | −0.009 | 0.0081 |
| VASP | r2scan+rvv10 | 600 | Sb8Se12 | 28.109 | 15 | −378.35303 | −0.009 | 0.0718 |
| VASP | r2scan+rvv10 (spin) | 500 | Li2As2Se4 | 22.546 | 13 | −98.49699 |  | 0.1408 |
| VASP | r2scan+rvv10 | 600 | Li2As2Se4 | 22.069 | 13 | −98.52707 | 0.009 | 0.0123 |
| VASP | r2scan+rvv10 | 600 | Li2As2Se4 | 22.069 | 37 | −98.53224 | 0.055 | 0.0790 |
| VASP | r2scan+rvv10 (spin) | 500 | Li3Sb11Se18 | 27.575 | 4 | −559.99030 |  | 0.1469 |
| VASP | r2scan+rvv10 | 600 | Li3Sb11Se18 | 26.163 | 4 | −560.40765 | 0.025 | 0.0330 |
| VASP | r2scan+rvv10 | 600 | Li3Sb11Se18 | 26.425 | 6 | −560.19397 | −0.024 | 0.0278 |
| VASP | r2scan+rvv10 | 600 | Li3Sb11Se18 | 26.425 | 16 | −560.24672 | −0.065 | 0.0808 |
| VASP | r2scan+rvv10 (spin) | 500 | Li2Sb2Se4 | 24.267 | 13 | −121.10700 |  | 0.1031 |
| VASP | r2scan+rvv10 | 600 | Li2Sb2Se4 | 24.107 | 13 | −121.12445 | 0.032 | 0.0214 |
| VASP | r2scan+rvv10 | 600 | Li2Sb2Se4 | 24.107 | 39 | −121.22377 | −0.175 | 0.2292 |
| VASP | r2scan+rvv10 | 600 | Li2Sb2Se4 | 23.343 | 39 | −121.25810 | −0.013 | 0.0082 |
